# Searches of neighbouring compositions: GdTc4Pt12

DFT here is VASP in r²SCAN+rVV10. “The potential” is a learned interatomic potential.

GdTc6Pt17, as DFT relaxed it:
C2/m; a 11.802, b 3.900, c 15.873, α 90.0, β 90.1, γ 90.0
Gd 2c 0.000 0.000 0.500
Tc 4i 0.509 0.500 0.240
Tc 4i 0.505 0.000 0.132
Tc 4i 0.845 0.500 0.758
Pt 4i 0.664 0.000 0.757
Pt 4i 0.832 0.000 0.636
Pt 4i 0.837 0.500 0.001
Pt 4i 0.500 0.000 0.364
Pt 4i 0.669 0.000 0.502
Pt 4i 0.837 0.000 0.877
Pt 2a 0.000 0.000 0.000
Pt 4i 0.839 0.000 0.126
Pt 4i 0.668 0.500 0.635
Gd has 14 neighbours at 2.79–3.90 Å; Tc has 10 or 12 neighbours at 2.50–2.88 Å; Pt has 4 to 12 neighbours at 2.61–2.93 Å, not counting longer bonds.

The relaxation of GdTc6Pt17 on the coarser k-mesh, printed by the script:
step    energy/eV  volume/Å³  force/(eV/Å)  pressure/GPa  cycles
   1   -1071.4403    364.158        0.6329        -0.025      79
   2  -1071.49829    364.943        0.0706         0.189      18
   3  -1071.49831    364.943        0.0715         0.217      86
   4  -1071.49874    365.207        0.0046         0.166      17
   5  -1071.49833    365.536        0.0143         -0.24      24
   6  -1071.49854    365.344        0.0014        -0.131      19

VASP's OSZICAR for GdTc6Pt17, on the final 9×6×2 k-mesh:
       N       E                     dE             d eps       ncg     rms          rms(c)
DAV:   1    -0.107152958444E+04   -0.10715E+04   -0.14340E-03 81870   0.167E-01    0.670E-02
DAV:   2    -0.107152957618E+04    0.82560E-05   -0.31852E-04 57840   0.586E-02    0.450E-02
DAV:   3    -0.107152957182E+04    0.43579E-05   -0.72244E-05 52080   0.324E-02    0.234E-02
DAV:   4    -0.107152956998E+04    0.18422E-05   -0.54611E-06 35805   0.115E-02    0.175E-02
DAV:   5    -0.107152956950E+04    0.47947E-06   -0.39513E-06 34335   0.764E-03
   1 F= -.10715296E+04 E0= -.10714891E+04  d E =-.810379E-01  mag=     7.0025

GdTc4Pt13, as DFT relaxed it:
Cmmm; a 3.903, b 36.188, c 3.903, α 90.0, β 90.0, γ 90.0
Gd 2c 0.500 0.000 0.500
Tc 4j 0.000 0.169 0.500
Tc 4i 0.000 0.331 0.000
Pt 4j 0.000 0.382 0.500
Pt 4j 0.000 0.279 0.500
Pt 4j 0.500 0.440 0.500
Pt 4i 0.500 0.383 0.000
Pt 2a 0.000 0.000 0.000
Pt 4i 0.500 0.279 0.000
Pt 4i 0.500 0.060 0.000
Gd has 16 neighbours at 2.76–3.90 Å; Tc has 12 neighbours at 2.69–2.76 Å; Pt has 4 to 12 neighbours at 2.69–2.93 Å, not counting longer bonds.

The relaxation of GdTc4Pt13 on the coarser k-mesh, printed by the script:
step   energy/eV  volume/Å³  force/(eV/Å)  pressure/GPa  cycles
   1  -814.04294    275.139        0.3483         0.048      76
   2  -814.04294    275.139        0.3487         0.086       5
   3  -814.06748    275.589        0.0098         0.057      16
   4  -814.06756    275.652        0.0023         0.018      18
   5  -814.04719    275.652        0.0905         0.046      56
   6  -814.04861    275.598        0.0052        -0.042      19

VASP's OSZICAR for GdTc4Pt13, on the final 9×9×2 k-mesh:
DAV:   8    -0.847022411126E+03   -0.23003E+02   -0.67743E+01 54522   0.334E+01    0.238E+02
DAV:   9    -0.827097626012E+03    0.19925E+02   -0.29328E+01 51498   0.254E+01    0.183E+02
DAV:  10    -0.808111719312E+03    0.18986E+02   -0.31572E+01 54711   0.538E+01    0.120E+02
DAV:  11    -0.813258690241E+03   -0.51470E+01   -0.10281E+01 52128   0.135E+01    0.668E+01
DAV:  12    -0.816022241661E+03   -0.27636E+01   -0.24935E+00 55494   0.704E+00    0.488E+01
DAV:  13    -0.814411932528E+03    0.16103E+01   -0.35879E+00 50400   0.783E+00    0.442E+01
DAV:  14    -0.815042139450E+03   -0.63021E+00   -0.26832E+00 52425   0.107E+01    0.164E+01
DAV:  15    -0.814908812214E+03    0.13333E+00   -0.48620E-01 49842   0.343E+00    0.159E+01
DAV:  16    -0.814566196648E+03    0.34262E+00   -0.46275E-01 56007   0.329E+00    0.166E+01
DAV:  17    -0.814270637893E+03    0.29556E+00   -0.98284E-01 55512   0.520E+00    0.211E+01
DAV:  18    -0.814312485476E+03   -0.41848E-01   -0.31204E-01 53901   0.521E+00    0.248E+01
DAV:  19    -0.814486223854E+03   -0.17374E+00   -0.27649E-01 54837   0.417E+00    0.286E+01
DAV:  20    -0.814389410213E+03    0.96814E-01   -0.89544E-02 56808   0.152E+00    0.319E+01
DAV:  21    -0.814513308438E+03   -0.12390E+00   -0.79448E-02 52929   0.282E+00    0.326E+01
DAV:  22    -0.814725465947E+03   -0.21216E+00   -0.12909E-01 53082   0.246E+00    0.364E+01
DAV:  23    -0.814820181807E+03   -0.94716E-01   -0.56751E-02 57681   0.123E+00    0.373E+01
DAV:  24    -0.814926897478E+03   -0.10672E+00   -0.48116E-02 55674   0.641E-01    0.361E+01
DAV:  25    -0.814807900129E+03    0.11900E+00   -0.48477E-02 50175   0.123E+00    0.317E+01
DAV:  26    -0.814796776649E+03    0.11123E-01   -0.26459E-02 50931   0.864E-01    0.263E+01
DAV:  27    -0.814719972720E+03    0.76804E-01   -0.25936E-02 57744   0.752E-01    0.226E+01
DAV:  28    -0.814647984007E+03    0.71989E-01   -0.24273E-02 55773   0.847E-01    0.191E+01
DAV:  29    -0.814582827644E+03    0.65156E-01   -0.19747E-02 54855   0.855E-01    0.168E+01
DAV:  30    -0.814475311478E+03    0.10752E+00   -0.26997E-02 52974   0.160E+00    0.133E+01
DAV:  31    -0.814398976375E+03    0.76335E-01   -0.22835E-02 54810   0.141E+00    0.929E+00
DAV:  32    -0.814357262491E+03    0.41714E-01   -0.11540E-02 55746   0.944E-01    0.766E+00
DAV:  33    -0.814316066066E+03    0.41196E-01   -0.77432E-03 54378   0.957E-01    0.628E+00
DAV:  34    -0.814257602886E+03    0.58463E-01   -0.15632E-02 52911   0.151E+00    0.464E+00
DAV:  35    -0.814237756755E+03    0.19846E-01   -0.83963E-03 59058   0.650E-01    0.409E+00
DAV:  36    -0.814240417854E+03   -0.26611E-02   -0.14607E-03 52605   0.104E-01    0.376E+00
DAV:  37    -0.814248093681E+03   -0.76758E-02   -0.37947E-04 46845   0.263E-01    0.415E+00
DAV:  38    -0.814273464507E+03   -0.25371E-01   -0.37853E-03 50310   0.820E-01    0.491E+00
DAV:  39    -0.814299319310E+03   -0.25855E-01   -0.46519E-03 52263   0.782E-01    0.468E+00
DAV:  40    -0.814359800179E+03   -0.60481E-01   -0.13156E-02 50112   0.148E+00    0.538E+00
DAV:  41    -0.814381022894E+03   -0.21223E-01   -0.68999E-03 53973   0.487E-01    0.583E+00
DAV:  42    -0.814364784115E+03    0.16239E-01   -0.14254E-03 49509   0.350E-01    0.575E+00
DAV:  43    -0.814255983750E+03    0.10880E+00   -0.42964E-02 51966   0.262E+00    0.547E+00
DAV:  44    -0.814165556654E+03    0.90427E-01   -0.72809E-02 52767   0.320E+00    0.372E+00
DAV:  45    -0.814129777264E+03    0.35779E-01   -0.46707E-02 55773   0.202E+00    0.231E+00
DAV:  46    -0.814116358569E+03    0.13419E-01   -0.14779E-02 53730   0.110E+00    0.239E+00
DAV:  47    -0.814100158648E+03    0.16200E-01   -0.10497E-02 52857   0.136E+00    0.346E+00
DAV:  48    -0.814098785004E+03    0.13736E-02   -0.54245E-03 55656   0.402E-01    0.228E+00
DAV:  49    -0.814088429260E+03    0.10356E-01   -0.70063E-03 48780   0.129E+00    0.336E+00
DAV:  50    -0.814088701155E+03   -0.27190E-03   -0.22725E-03 51102   0.132E-01    0.199E+00
DAV:  51    -0.814088062263E+03    0.63889E-03   -0.17874E-04 50967   0.130E-01    0.229E+00
DAV:  52    -0.814081429421E+03    0.66328E-02   -0.45289E-03 47655   0.102E+00    0.345E+00
DAV:  53    -0.814080602431E+03    0.82699E-03   -0.16973E-03 49869   0.260E-01    0.245E+00
DAV:  54    -0.814080563754E+03    0.38677E-04   -0.20641E-04 47232   0.430E-02    0.238E+00
DAV:  55    -0.814079627999E+03    0.93576E-03   -0.28836E-04 45711   0.255E-01    0.235E+00
DAV:  56    -0.814078143561E+03    0.14844E-02   -0.11846E-03 46323   0.500E-01    0.223E+00
DAV:  57    -0.814077859189E+03    0.28437E-03   -0.52031E-04 50373   0.148E-01    0.165E+00
DAV:  58    -0.814077821435E+03    0.37754E-04   -0.57011E-05 31428   0.313E-02    0.160E+00
DAV:  59    -0.814076844510E+03    0.97692E-03   -0.11590E-03 45252   0.532E-01    0.166E+00
DAV:  60    -0.814076773290E+03    0.71221E-04   -0.34658E-04 48681   0.944E-02    0.109E+00
DAV:  61    -0.814076786827E+03   -0.13538E-04   -0.25068E-05 29664   0.142E-02    0.101E+00
DAV:  62    -0.814076692993E+03    0.93834E-04   -0.33548E-05 31464   0.946E-02    0.998E-01
DAV:  63    -0.814076542893E+03    0.15010E-03   -0.14993E-04 44775   0.172E-01    0.990E-01
DAV:  64    -0.814076380978E+03    0.16191E-03   -0.57314E-04 45450   0.363E-01    0.978E-01
DAV:  65    -0.814076399086E+03   -0.18108E-04   -0.20196E-04 45063   0.338E-02    0.576E-01
DAV:  66    -0.814076398580E+03    0.50588E-06   -0.93769E-06 27387   0.436E-02
   1 F= -.81407640E+03 E0= -.81404861E+03  d E =-.555857E-01  mag=    -7.0425

GdTcPt4, as DFT relaxed it:
C222; a 5.698, b 24.423, c 5.694, α 90.0, β 90.0, γ 90.0
Gd 8l 0.261 0.835 0.242
Tc 8l 0.777 0.999 0.277
Pt 4h 0.500 0.580 0.500
Pt 4g 0.500 0.933 0.000
Pt 4g 0.000 0.926 0.000
Pt 4h 0.000 0.573 0.500
Pt 4h 0.500 0.750 0.500
Pt 4g 0.500 0.749 0.000
Pt 8l 0.743 0.664 0.256
Gd has 13 neighbours at 2.83–3.87 Å; Tc has 10 neighbours at 2.54–2.78 Å; Pt has 4 to 12 neighbours at 2.64–3.07 Å, not counting longer bonds.

The relaxation of GdTcPt4 on the coarser k-mesh, printed by the script:
step    energy/eV  volume/Å³  force/(eV/Å)  pressure/GPa  cycles
   1  -1098.59449    394.259        0.4935          0.15      22
   2  -1098.62117    397.005        0.5914        -0.077      17
   3  -1098.66249    395.878        0.1236         0.044      17
   4  -1098.66505    396.268        0.0599         0.001      18
   5  -1098.66557    396.158        0.0034         0.007      17

VASP's OSZICAR for GdTcPt4, on the final 6×6×3 k-mesh:
       N       E                     dE             d eps       ncg     rms          rms(c)
DAV:   1     0.112281973059E+05    0.11228E+05   -0.22684E+05 46282   0.286E+03
DAV:   2     0.124500816272E+04   -0.99832E+04   -0.93457E+04 40480   0.107E+03
DAV:   3    -0.931010726229E+03   -0.21760E+04   -0.20402E+04 41376   0.474E+02
DAV:   4    -0.130578519139E+04   -0.37477E+03   -0.32438E+03 51268   0.190E+02
DAV:   5    -0.136268137641E+04   -0.56896E+02   -0.50299E+02 60968   0.740E+01
DAV:   6    -0.136791733259E+04   -0.52360E+01   -0.49478E+01 68064   0.223E+01    0.399E+02
DAV:   7    -0.109252736089E+04    0.27539E+03   -0.11812E+02 52432   0.413E+01    0.259E+02
DAV:   8    -0.109771220203E+04   -0.51848E+01   -0.36889E+01 55144   0.339E+01    0.151E+02
DAV:   9    -0.109796486240E+04   -0.25266E+00   -0.10502E+01 53576   0.189E+01    0.782E+01
DAV:  10    -0.109878309806E+04   -0.81824E+00   -0.25473E+00 60528   0.866E+00    0.417E+01
DAV:  11    -0.109869378051E+04    0.89318E-01   -0.20984E+00 56480   0.896E+00    0.174E+01
DAV:  12    -0.109867517796E+04    0.18603E-01   -0.36713E-01 63040   0.223E+00    0.143E+01
DAV:  13    -0.109868483159E+04   -0.96536E-02   -0.93852E-02 61656   0.125E+00    0.303E+00
DAV:  14    -0.109869356000E+04   -0.87284E-02   -0.88651E-02 58120   0.192E+00    0.764E+00
DAV:  15    -0.109869481904E+04   -0.12590E-02   -0.27082E-02 56384   0.624E-01    0.164E+00
DAV:  16    -0.109869527181E+04   -0.45277E-03   -0.45773E-03 68152   0.246E-01    0.614E-01
DAV:  17    -0.109869531551E+04   -0.43700E-04   -0.93293E-04 66592   0.109E-01    0.117E-01
DAV:  18    -0.109869533542E+04   -0.19911E-04   -0.17741E-04 57880   0.575E-02    0.906E-02
DAV:  19    -0.109869533837E+04   -0.29508E-05   -0.54740E-05 40264   0.260E-02
   1 F= -.10986953E+04 E0= -.10986719E+04  d E =-.468702E-01  mag=    28.1154

GdTc5Pt12, as DFT relaxed it:
C2/m; a 11.799, b 3.892, c 12.005, α 90.0, β 90.1, γ 90.0
Gd 2c 0.000 0.000 0.500
Tc 4i 0.652 0.000 0.159
Tc 2b 0.000 0.500 0.000
Tc 4i 0.511 0.500 0.160
Pt 4i 0.831 0.000 0.320
Pt 4i 0.661 0.500 0.997
Pt 4i 0.999 0.500 0.319
Pt 4i 0.668 0.500 0.321
Pt 4i 0.834 0.500 0.159
Pt 4i 0.831 0.500 0.497
Gd has 14 neighbours at 2.79–3.89 Å; Tc has 12 neighbours at 2.56–2.91 Å; Pt has 4 to 12 neighbours at 2.63–2.94 Å, not counting longer bonds.

The relaxation of GdTc5Pt12 on the coarser k-mesh, printed by the script:
step   energy/eV  volume/Å³  force/(eV/Å)  pressure/GPa  cycles
   1  -788.77877    275.092        0.5785        -0.102      25
   2  -788.82304    275.657        0.1163         0.058      25
   3  -788.82466    275.647        0.0102         0.008      18

VASP's OSZICAR for GdTc5Pt12, on the final 9×6×3 k-mesh:
       N       E                     dE             d eps       ncg     rms          rms(c)
DAV:   1     0.527320889031E+04    0.52732E+04   -0.22126E+05 64620   0.256E+03
DAV:   2    -0.295470198240E+03   -0.55687E+04   -0.54102E+04 61830   0.983E+02
DAV:   3    -0.940963955847E+03   -0.64549E+03   -0.60103E+03 76575   0.313E+02
DAV:   4    -0.100141270212E+04   -0.60449E+02   -0.56581E+02 84960   0.973E+01
DAV:   5    -0.100549489695E+04   -0.40822E+01   -0.39265E+01 94155   0.229E+01
DAV:   6    -0.100577357835E+04   -0.27868E+00   -0.27167E+00 96750   0.494E+00    0.306E+02
DAV:   7    -0.810863682094E+03    0.19491E+03   -0.17510E+02 82905   0.980E+01    0.219E+02
DAV:   8    -0.101330280395E+04   -0.20244E+03   -0.41554E+02 83535   0.731E+01    0.391E+02
DAV:   9    -0.102068493560E+04   -0.73821E+01   -0.17013E+02 74550   0.308E+01    0.855E+02
DAV:  10    -0.914337450754E+03    0.10635E+03   -0.99854E+01 78480   0.277E+01    0.722E+02
DAV:  11    -0.840354217173E+03    0.73983E+02   -0.83058E+01 71415   0.286E+01    0.290E+02
DAV:  12    -0.783369213773E+03    0.56985E+02   -0.50928E+01 78570   0.467E+01    0.121E+02
DAV:  13    -0.786697274437E+03   -0.33281E+01   -0.10743E+01 82320   0.170E+01    0.599E+01
DAV:  14    -0.787558980152E+03   -0.86171E+00   -0.19030E+01 83760   0.165E+01    0.437E+01
DAV:  15    -0.789307366063E+03   -0.17484E+01   -0.51008E+00 74220   0.373E+01    0.901E+01
DAV:  16    -0.789135824322E+03    0.17154E+00   -0.11923E+00 83880   0.645E+00    0.979E+01
DAV:  17    -0.789225560763E+03   -0.89736E-01   -0.17152E-01 82455   0.191E+00    0.963E+01
DAV:  18    -0.789101462333E+03    0.12410E+00   -0.21836E-01 78060   0.330E+00    0.886E+01
DAV:  19    -0.789067751226E+03    0.33711E-01   -0.26309E-01 73920   0.352E+00    0.854E+01
DAV:  20    -0.788986009802E+03    0.81741E-01   -0.12247E-01 81675   0.296E+00    0.903E+01
DAV:  21    -0.788923969428E+03    0.62040E-01   -0.10543E-01 76875   0.352E+00    0.884E+01
DAV:  22    -0.788910677946E+03    0.13291E-01   -0.62903E-02 86175   0.217E+00    0.889E+01
DAV:  23    -0.788912953068E+03   -0.22751E-02   -0.25033E-02 87795   0.138E+00    0.916E+01
DAV:  24    -0.788913532122E+03   -0.57905E-03   -0.12121E-02 77100   0.119E+00    0.951E+01
DAV:  25    -0.788909272513E+03    0.42596E-02   -0.77162E-03 79395   0.102E+00    0.978E+01
DAV:  26    -0.788911464915E+03   -0.21924E-02   -0.26157E-03 77235   0.460E-01    0.959E+01
DAV:  27    -0.788910813168E+03    0.65175E-03   -0.24509E-04 78030   0.139E-01    0.966E+01
DAV:  28    -0.788912552004E+03   -0.17388E-02   -0.10754E-03 62745   0.467E-01    0.954E+01
DAV:  29    -0.788973679390E+03   -0.61127E-01   -0.15680E-01 65790   0.565E+00    0.765E+01
DAV:  30    -0.789014192351E+03   -0.40513E-01   -0.53847E-02 83385   0.189E+00    0.704E+01
DAV:  31    -0.789038459966E+03   -0.24268E-01   -0.15399E-02 76320   0.123E+00    0.583E+01
DAV:  32    -0.789046869210E+03   -0.84092E-02   -0.92780E-03 77220   0.504E-01    0.428E+01
DAV:  33    -0.789012992830E+03    0.33876E-01   -0.63300E-03 82695   0.771E-01    0.297E+01
DAV:  34    -0.788963673622E+03    0.49319E-01   -0.12965E-02 76605   0.153E+00    0.213E+01
DAV:  35    -0.788902041734E+03    0.61632E-01   -0.30034E-02 74865   0.235E+00    0.137E+01
DAV:  36    -0.788844762471E+03    0.57279E-01   -0.67253E-02 73125   0.347E+00    0.101E+01
DAV:  37    -0.788822700535E+03    0.22062E-01   -0.55069E-02 78795   0.274E+00    0.817E+00
DAV:  38    -0.788817878111E+03    0.48224E-02   -0.37623E-02 75105   0.247E+00    0.448E+00
DAV:  39    -0.788819233539E+03   -0.13554E-02   -0.13825E-02 84390   0.509E-01    0.131E+00
DAV:  40    -0.788819229936E+03    0.36023E-05   -0.84998E-04 74250   0.144E-01    0.665E-01
DAV:  41    -0.788819166391E+03    0.63545E-04   -0.21744E-04 67230   0.228E-01    0.144E-01
DAV:  42    -0.788819187231E+03   -0.20840E-04   -0.15292E-04 73920   0.100E-01    0.371E-01
DAV:  43    -0.788819201743E+03   -0.14512E-04   -0.13289E-04 60405   0.162E-01    0.437E-01
DAV:  44    -0.788819204560E+03   -0.28172E-05   -0.25357E-05 44220   0.345E-02
   1 F= -.78881920E+03 E0= -.78878874E+03  d E =-.609334E-01  mag=    -6.9701

TcPt3, as DFT relaxed it:
P4/mmm; a 2.729, b 2.729, c 7.947, α 90.0, β 90.0, γ 90.0
Tc 1c 0.500 0.500 0.000
Pt 2g 0.000 0.000 0.763
Pt 1d 0.500 0.500 0.500
Tc has 12 neighbours at 2.70–2.73 Å; Pt has 12 neighbours at 2.70–2.84 Å.

The relaxation of TcPt3 on the coarser k-mesh, printed by the script:
step   energy/eV  volume/Å³  force/(eV/Å)  pressure/GPa  cycles
   1  -179.88661     60.084        0.0393        -4.981      11
   2  -179.91072     58.908        0.0265         0.692      16
   3  -179.91162     59.039        0.0015         0.028      13
   4  -179.85906     59.039        0.1117         0.495      13
   5  -179.86202     59.179        0.0059        -0.029      14

VASP's OSZICAR for TcPt3, on the final 12×12×4 k-mesh:
       N       E                     dE             d eps       ncg     rms          rms(c)
DAV:   1    -0.179946668561E+03   -0.17995E+03   -0.10951E+00  9552   0.821E+00    0.970E+00
DAV:   2    -0.180009494024E+03   -0.62825E-01   -0.14872E+00 11144   0.700E+00    0.645E+00
DAV:   3    -0.179972615268E+03    0.36879E-01   -0.13581E+00 12264   0.799E+00    0.369E+00
DAV:   4    -0.179936138638E+03    0.36477E-01   -0.11065E+00 11752   0.580E+00    0.281E+00
DAV:   5    -0.179862683308E+03    0.73455E-01   -0.14839E-01 11328   0.274E+00    0.407E-01
DAV:   6    -0.179869199004E+03   -0.65157E-02   -0.12610E-02 11000   0.669E-01    0.382E-01
DAV:   7    -0.179869189249E+03    0.97547E-05   -0.64554E-04 10256   0.194E-01    0.264E-01
DAV:   8    -0.179869247290E+03   -0.58042E-04   -0.16227E-04  9384   0.889E-02    0.809E-02
DAV:   9    -0.179869215336E+03    0.31955E-04   -0.51496E-05  9680   0.565E-02    0.286E-02
DAV:  10    -0.179869212826E+03    0.25095E-05   -0.15173E-05  9624   0.241E-02    0.181E-02
DAV:  11    -0.179869213640E+03   -0.81385E-06   -0.13589E-06  5440   0.985E-03
   1 F= -.17986921E+03 E0= -.17986202E+03  d E =-.143818E-01

Tc3Pt, as DFT relaxed it:
P63/mmc; a 5.500, b 5.500, c 4.356, α 90.0, β 90.0, γ 120.0
Tc 6h 0.158 0.316 0.250
Pt 2d 0.333 0.667 0.750
Tc has 12 neighbours at 2.61–2.89 Å; Pt has 12 neighbours at 2.74–2.75 Å.

The relaxation of Tc3Pt on the coarser k-mesh, printed by the script:
step   energy/eV  volume/Å³  force/(eV/Å)  pressure/GPa  cycles
   1  -260.27409    116.165         0.399        -6.555      10
   2  -260.33375    113.491        0.1008         1.893      14
   3  -260.34013    114.106        0.0133        -0.038      18
   4  -260.33997    114.112        0.0029        -0.052      15

VASP's OSZICAR for Tc3Pt, on the final 8×7×7 k-mesh:
       N       E                     dE             d eps       ncg     rms          rms(c)
DAV:   1    -0.260372260495E+03   -0.26037E+03   -0.12506E+00  6888   0.797E+00    0.118E+01
DAV:   2    -0.260374184408E+03   -0.19239E-02   -0.96815E-02  9528   0.267E+00    0.343E+00
DAV:   3    -0.260375010720E+03   -0.82631E-03   -0.99000E-03  8056   0.660E-01    0.113E+00
DAV:   4    -0.260374559978E+03    0.45074E-03   -0.28181E-03  9664   0.557E-01    0.573E-01
DAV:   5    -0.260374602009E+03   -0.42031E-04   -0.46081E-04  8328   0.140E-01    0.124E-01
DAV:   6    -0.260374600786E+03    0.12230E-05   -0.12546E-04  9808   0.666E-02    0.151E-01
DAV:   7    -0.260374605043E+03   -0.42573E-05   -0.74951E-06  5792   0.217E-02    0.103E-01
DAV:   8    -0.260374613723E+03   -0.86796E-05   -0.25861E-06  3784   0.129E-02    0.643E-03
DAV:   9    -0.260374614635E+03   -0.91178E-06   -0.88450E-07  3656   0.923E-03
   1 F= -.26037461E+03 E0= -.26036596E+03  d E =-.173093E-01

The lowest states of the two searches for GdTcPt4, in the potential:
group  atoms  Å³/atom  meV/atom
C222      24    16.43       0.0
P2/c      48    16.40       1.4
Cmmm      24    16.44       4.3
P1        24    16.43      32.2
P1        24    16.44      33.8
Cm        24    16.44      35.5
Pm        12    17.78      82.6
Pm        24    17.74      84.5
Pm        18    17.79      87.6
Cmc21     24    17.74      89.2
P2/m      18    17.72      89.8
Pmm2      36    17.77      90.1

The lowest of them:
C222; a 5.678, b 24.468, c 5.676, α 90.0, β 90.0, γ 90.0
Gd 8l 0.259 0.835 0.243
Tc 8l 0.772 0.999 0.271
Pt 4h 0.500 0.580 0.500
Pt 4g 0.500 0.931 0.000
Pt 4g 0.000 0.925 0.000
Pt 4h 0.000 0.574 0.500
Pt 4h 0.500 0.750 0.500
Pt 4g 0.500 0.749 0.000
Pt 8l 0.744 0.664 0.255
Gd has 13 neighbours at 2.82–3.89 Å; Tc has 12 neighbours at 2.59–3.09 Å; Pt has 4 to 12 neighbours at 2.66–3.04 Å, not counting longer bonds.

The lowest states of the two searches for Gd2TcPt9, in the potential:
group  atoms  Å³/atom  meV/atom
Amm2      24    16.45       0.0
Pm        24    17.80       4.2
P21       48    17.71       5.1
P1        24    17.80       7.1
Pm        24    17.75       7.4
P2/m      24    16.46       8.2
I4mm      12    16.44       8.3
I4mm      12    16.44       8.3
Pm        24    17.71       9.4
Cmcm      24    16.41       9.6
P1        48    17.76      10.7
P1        24    17.77      10.9

The lowest of them:
Amm2; a 4.002, b 24.490, c 8.058, α 90.0, β 90.0, γ 90.0
Gd 4d 0.000 0.335 0.496
Gd 4d 0.000 0.165 0.498
Tc 2b 0.500 0.000 0.260
Tc 2a 0.000 0.000 0.483
Pt 2a 0.000 0.000 0.006
Pt 4e 0.500 0.336 0.747
Pt 4e 0.500 0.164 0.747
Pt 4d 0.000 0.423 0.752
Pt 4d 0.000 0.250 0.747
Pt 4d 0.000 0.076 0.745
Pt 4e 0.500 0.423 0.500
Pt 4e 0.500 0.250 0.497
Pt 4e 0.500 0.076 0.501
Pt 2b 0.500 0.000 0.748
Gd has 14 or 15 neighbours at 2.83–4.02 Å; Tc has 12 neighbours at 2.65–2.92 Å; Pt has 4 to 12 neighbours at 2.65–2.98 Å, not counting longer bonds.

The lowest states of the two searches for GdTc4Pt8, in the potential:
group  atoms  Å³/atom  meV/atom
I4/m      13    15.51       0.0
I4/m      13    15.51       0.0
C2/m      13    15.53       7.9
Cm        26    15.51      21.1
Cm        26    15.50      21.7
P1        26    15.51      22.1
P1        26    15.51      22.3
Cm        26    15.51      23.1
Cm        13    15.52      25.5
Cm        13    15.52      25.5
Pm        26    15.51      27.3
P1        26    15.51      29.3

The lowest of them:
I4/m; a 10.135, b 10.135, c 3.925, α 90.0, β 90.0, γ 90.0
Gd 2b 0.000 0.000 0.500
Tc 8h 0.931 0.604 0.500
Pt 8h 0.263 0.343 0.000
Pt 8h 0.967 0.797 0.000
Gd has 14 neighbours at 2.87–3.93 Å; Tc has 11 neighbours at 2.53–2.83 Å; Pt has 8 or 9 neighbours at 2.69–2.89 Å, not counting longer bonds.

The lowest states of the two searches for Gd2Tc2Pt15, in the potential:
group  atoms  Å³/atom  meV/atom
C2/m      19    16.44       0.0
Cm        19    16.46      13.3
Cm        38    16.45      13.4
C2/m      19    15.92      20.0
Cm        19    16.46      22.5
P1        38    16.46      23.4
C2/m      19    16.77      44.6
Cm        38    16.73      47.4
R-3m      38    16.72      48.0
Cm        19    16.73      48.6
P3m1      57    16.73      49.6
P1        19    16.35      51.1

The lowest of them:
C2/m; a 25.795, b 3.913, c 6.261, α 90.0, β 98.7, γ 90.0
Gd 4i 0.428 0.000 0.045
Tc 4i 0.260 0.000 0.144
Pt 4i 0.072 0.000 0.606
Pt 4i 0.144 0.500 0.591
Pt 4i 0.334 0.500 0.107
Pt 4i 0.379 0.500 0.730
Pt 4i 0.016 0.000 0.208
Pt 4i 0.215 0.000 0.524
Pt 2d 0.000 0.500 0.500
Pt 4i 0.190 0.500 0.197
Gd has 16 neighbours at 2.93–3.91 Å; Tc has 12 neighbours at 2.65–2.85 Å; Pt has 10 to 12 neighbours at 2.61–3.21 Å.

The lowest states of the two searches for GdTc4Pt13, in the potential:
group  atoms  Å³/atom  meV/atom
Cmmm      18    15.29       0.0
Cmmm      18    15.29       0.0
Cm        36    15.31       9.6
Cm        36    15.30      11.5
P1        36    15.31      11.9
Cm        36    15.32      12.2
Amm2      18    15.31      13.9
P1        36    15.31      15.2
Amm2      18    15.30      15.4
Amm2      18    15.30      15.5
Pmm2      36    15.31      17.5
Cm        36    15.30      18.4

The lowest of them:
Cmmm; a 3.907, b 36.048, c 3.907, α 90.0, β 90.0, γ 90.0
Gd 2c 0.500 0.000 0.500
Tc 4j 0.500 0.669 0.500
Tc 4i 0.500 0.831 0.000
Pt 4j 0.500 0.882 0.500
Pt 4j 0.500 0.779 0.500
Pt 4j 0.000 0.940 0.500
Pt 4i 0.000 0.884 0.000
Pt 2a 0.000 0.000 0.000
Pt 4i 0.000 0.779 0.000
Pt 4i 0.000 0.560 0.000
Gd has 16 neighbours at 2.76–3.91 Å; Tc has 12 neighbours at 2.69–2.76 Å; Pt has 4 to 12 neighbours at 2.69–2.92 Å, not counting longer bonds.

The lowest states of the two searches for GdTc5Pt12, in the potential:
group  atoms  Å³/atom  meV/atom
C2/m      18    15.28       0.0
Amm2      18    15.30       4.3
C2/m      18    15.27       4.8
Cm        18    15.27       5.9
Cm        18    15.27       7.5
Cm        18    15.27       9.0
P1        36    15.30       9.6
Cm        18    15.28       9.7
Cm        18    15.28       9.8
Cm        36    15.27      10.9
Cm        18    15.29      11.0
Cm        18    15.28      11.6

The lowest of them:
C2/m; a 11.786, b 3.900, c 11.969, α 90.0, β 90.0, γ 90.0
Gd 2c 0.000 0.000 0.500
Tc 4i 0.654 0.000 0.160
Tc 2b 0.000 0.500 0.000
Tc 4i 0.508 0.500 0.160
Pt 4i 0.831 0.000 0.321
Pt 4i 0.662 0.500 0.998
Pt 4i 0.999 0.500 0.320
Pt 4i 0.668 0.500 0.322
Pt 4i 0.835 0.500 0.160
Pt 4i 0.830 0.500 0.497
Gd has 14 neighbours at 2.80–3.90 Å; Tc has 12 neighbours at 2.60–2.88 Å; Pt has 4 to 12 neighbours at 2.66–2.92 Å, not counting longer bonds.

The lowest states of the two searches for GdTc6Pt17, in the potential:
group  atoms  Å³/atom  meV/atom
C2/m      24    15.17       0.0
Cm        24    15.18       6.1
Cm        24    15.18       7.5
P1        48    15.17       7.8
P1        48    15.18       9.1
Cm        24    15.18       9.8
Cm        48    15.17      24.8
Cm        48    15.17      26.4
Cm        48    15.18      29.3
Cm        48    15.19      30.2
Cm        24    15.18      30.2
Cm        24    15.18      30.5

The lowest of them:
C2/m; a 11.788, b 3.904, c 15.825, α 90.0, β 90.0, γ 90.0
Gd 2c 0.000 0.000 0.500
Tc 4i 0.508 0.500 0.241
Tc 4i 0.503 0.000 0.130
Tc 4i 0.843 0.500 0.757
Pt 4i 0.664 0.000 0.757
Pt 4i 0.832 0.000 0.635
Pt 4i 0.836 0.500 0.001
Pt 4i 0.500 0.000 0.365
Pt 4i 0.670 0.000 0.502
Pt 4i 0.836 0.000 0.877
Pt 2a 0.000 0.000 0.000
Pt 4i 0.838 0.000 0.125
Pt 4i 0.668 0.500 0.635
Gd has 14 neighbours at 2.80–3.90 Å; Tc has 12 neighbours at 2.54–2.87 Å; Pt has 4 to 12 neighbours at 2.62–2.91 Å, not counting longer bonds.
